# Searches of neighbouring compositions: K8MnZn2Co2Cu2PtF24

DFT here is VASP in r²SCAN+rVV10. “The potential” is a learned interatomic potential.

The lowest of them:
P1; a 5.844, b 7.115, c 17.088, α 79.3, β 86.8, γ 88.9
K 0.131 0.959 0.685
K 0.604 0.685 0.589
K 0.588 0.837 0.972
K 0.099 0.545 0.876
K 0.608 0.242 0.781
K 0.545 0.418 0.169
K 0.082 0.131 0.069
K 0.184 0.342 0.476
K 0.519 0.046 0.369
K 0.081 0.698 0.260
Mn 0.117 0.456 0.679
Mn 0.568 0.918 0.171
Zn 0.039 0.210 0.267
Zn 0.076 0.626 0.069
Co 0.604 0.752 0.779
Co 0.595 0.339 0.973
Cu 0.099 0.042 0.878
Cu 0.653 0.178 0.582
Pt 0.650 0.535 0.374
Pt 0.042 0.856 0.476
F 0.604 0.961 0.685
F 0.863 0.190 0.924
F 0.946 0.034 0.550
F 0.125 0.672 0.574
F 0.336 0.894 0.832
F 0.384 0.327 0.624
F 0.083 0.845 0.974
F 0.859 0.608 0.728
F 0.367 0.190 0.928
F 0.599 0.539 0.874
F 0.858 0.309 0.636
F 0.835 0.891 0.828
F 0.116 0.238 0.781
F 0.463 0.050 0.529
F 0.357 0.609 0.731
F 0.063 0.411 0.163
F 0.554 0.710 0.444
F 0.322 0.769 0.119
F 0.586 0.139 0.073
F 0.756 0.358 0.301
F 0.835 0.489 0.018
F 0.745 0.369 0.472
F 0.296 0.053 0.223
F 0.128 0.682 0.405
F 0.966 0.037 0.379
F 0.826 0.765 0.121
F 0.252 0.346 0.315
F 0.549 0.706 0.275
F 0.333 0.490 0.019
F 0.816 0.058 0.221
K has 6 to 12 F at 2.48–3.08 Å (uncounted ones from 3.03); Mn has 6 F at 2.06–2.13 Å; Zn has 6 F at 1.90–2.10 Å; Co has 6 F at 1.98–2.10 Å; Cu has 6 F at 1.83–2.20 Å; Pt has 4 F at 1.94–2.00 Å.

The lowest states of the two searches for K6MnZnCoCu2PtF18, in the potential:
group  atoms  Å³/atom  meV/atom
P1        60    14.03       0.0
P1        60    13.93       0.1
P1        60    13.95       0.2
P1        60    13.99       0.2
P1        60    13.92       0.3
P1        60    13.99       0.3
P1        30    13.96       4.8
P1        30    13.96       4.8
P1        60    13.87       5.3
P1        60    13.92       5.6
P1        60    13.94       5.7
P1        60    14.04       5.7

The lowest of them:
P1; a 5.850, b 7.982, c 18.221, α 90.5, β 98.2, γ 90.2
K 0.920 0.237 0.507
K 0.052 0.758 0.164
K 0.060 0.249 0.154
K 0.451 0.248 0.344
K 0.469 0.745 0.334
K 0.578 0.258 0.994
K 0.582 0.757 0.990
K 0.464 0.245 0.669
K 0.464 0.750 0.670
K 0.016 0.750 0.831
K 0.019 0.247 0.833
K 0.914 0.749 0.513
Mn 0.963 0.496 0.670
Mn 0.516 0.001 0.832
Zn 0.078 0.503 0.989
Zn 0.519 0.500 0.832
Co 0.422 0.993 0.511
Co 0.554 0.004 0.159
Cu 0.065 0.000 0.992
Cu 0.960 0.495 0.341
Cu 0.423 0.496 0.509
Cu 0.966 0.997 0.670
Pt 0.537 0.503 0.163
Pt 0.975 0.997 0.336
F 0.540 0.261 0.139
F 0.115 0.960 0.440
F 0.092 0.242 0.001
F 0.848 0.039 0.231
F 0.905 0.512 0.070
F 0.769 0.988 0.083
F 0.009 0.761 0.308
F 0.284 0.969 0.078
F 0.544 0.746 0.184
F 0.238 0.521 0.416
F 0.357 0.026 0.234
F 0.142 0.456 0.267
F 0.409 0.256 0.499
F 0.664 0.471 0.269
F 0.931 0.231 0.364
F 0.393 0.532 0.059
F 0.764 0.527 0.413
F 0.608 0.985 0.433
F 0.941 0.757 0.663
F 0.796 0.476 0.910
F 0.447 0.734 0.522
F 0.245 0.524 0.752
F 0.221 0.001 0.589
F 0.172 0.491 0.588
F 0.490 0.256 0.822
F 0.674 0.472 0.588
F 0.988 0.237 0.679
F 0.806 0.026 0.916
F 0.737 0.500 0.751
F 0.732 0.997 0.753
F 0.045 0.761 0.979
F 0.226 0.976 0.748
F 0.543 0.744 0.840
F 0.709 0.018 0.591
F 0.306 0.006 0.912
F 0.287 0.497 0.910
K has 8 to 12 F at 2.54–3.12 Å (uncounted ones from 3.05); Mn has 6 F at 2.05–2.13 Å; Zn has 6 F at 1.91–2.11 Å; Co has 6 F at 1.91–2.11 Å; Cu has 5 or 6 F at 1.85–2.25 Å (uncounted ones from 2.23); Pt has 4 F at 1.96–1.98 Å.

The lowest states of the two searches for K6MnZnCo2CuPtF18, in the potential:
group  atoms  Å³/atom  meV/atom
P1        60    14.00       0.0
P1        60    13.99       0.2
P1        60    13.99       0.3
P1        60    13.99       0.3
P1        60    14.00       0.4
P1        60    14.01       0.5
P1        30    13.91      10.8
P1        30    13.90      10.8
P1        60    13.91      10.8
P1        30    13.92      10.9
P1        60    13.94      10.9
P1        30    13.91      11.0

The lowest of them:
P1; a 5.803, b 8.086, c 18.006, α 90.4, β 96.1, γ 90.0
K 0.676 0.752 0.331
K 0.232 0.759 0.489
K 0.122 0.245 0.170
K 0.677 0.248 0.328
K 0.739 0.761 0.657
K 0.573 0.241 0.011
K 0.242 0.257 0.487
K 0.739 0.258 0.668
K 0.574 0.747 0.007
K 0.121 0.754 0.168
K 0.131 0.243 0.833
K 0.116 0.749 0.844
Mn 0.624 0.499 0.169
Mn 0.723 0.501 0.494
Zn 0.074 0.495 0.009
Zn 0.738 0.005 0.489
Co 0.177 0.000 0.330
Co 0.174 0.502 0.331
Co 0.242 0.503 0.658
Co 0.622 0.998 0.169
Cu 0.621 0.998 0.841
Cu 0.086 0.999 0.009
Pt 0.215 0.001 0.661
Pt 0.638 0.500 0.836
F 0.614 0.244 0.164
F 0.340 0.971 0.767
F 0.094 0.236 0.020
F 0.069 0.025 0.557
F 0.866 0.508 0.090
F 0.947 0.990 0.407
F 0.222 0.760 0.639
F 0.450 0.988 0.411
F 0.743 0.756 0.500
F 0.445 0.518 0.411
F 0.585 0.024 0.576
F 0.395 0.491 0.251
F 0.723 0.251 0.475
F 0.902 0.488 0.252
F 0.182 0.250 0.336
F 0.349 0.513 0.086
F 0.957 0.515 0.411
F 0.821 0.969 0.769
F 0.078 0.761 0.000
F 0.759 0.472 0.943
F 0.603 0.735 0.861
F 0.530 0.533 0.729
F 0.409 0.021 0.914
F 0.475 0.490 0.578
F 0.664 0.263 0.813
F 0.991 0.469 0.576
F 0.226 0.243 0.680
F 0.903 0.011 0.249
F 0.036 0.524 0.734
F 0.828 0.988 0.088
F 0.172 0.752 0.323
F 0.337 0.984 0.088
F 0.626 0.753 0.177
F 0.885 0.021 0.920
F 0.401 0.008 0.249
F 0.248 0.485 0.926
K has 8 to 12 F at 2.53–3.23 Å (uncounted ones from 3.08); Mn has 6 F at 2.05–2.20 Å; Zn has 6 F at 1.89–2.18 Å; Co has 6 F at 1.92–2.14 Å; Cu has 5 F at 1.85–2.18 Å (uncounted ones from 2.23); Pt has 4 F at 1.96–1.99 Å.

The lowest states of the two searches for K6MnZn2CoCuPtF18, in the potential:
group  atoms  Å³/atom  meV/atom
P1        60    13.97       0.0
P1        60    13.96       0.1
P1        60    13.95       0.2
P1        60    13.96       0.2
P1        60    13.96       0.3
P1        60    14.02       0.4
P1        60    13.91       0.4
P1        60    13.92       0.5
P1        60    14.01       0.6
P1        60    13.98       0.9
P1        60    13.92       0.9
P1        60    13.97       1.0

The lowest of them:
P1; a 5.799, b 8.082, c 17.988, α 90.3, β 96.2, γ 90.0
K 0.320 0.748 0.674
K 0.865 0.756 0.165
K 0.426 0.755 0.987
K 0.425 0.256 0.992
K 0.766 0.247 0.509
K 0.261 0.242 0.342
K 0.878 0.251 0.834
K 0.324 0.253 0.673
K 0.884 0.251 0.156
K 0.753 0.742 0.511
K 0.258 0.741 0.331
K 0.875 0.750 0.831
Mn 0.819 0.001 0.671
Mn 0.275 0.500 0.506
Zn 0.924 0.506 0.989
Zn 0.758 0.498 0.342
Zn 0.374 0.501 0.831
Zn 0.375 0.002 0.833
Co 0.257 0.996 0.509
Co 0.824 0.498 0.671
Cu 0.376 0.003 0.158
Cu 0.912 0.002 0.991
Pt 0.360 0.501 0.163
Pt 0.784 0.000 0.338
F 0.329 0.738 0.185
F 0.928 0.977 0.443
F 0.101 0.511 0.751
F 0.252 0.246 0.496
F 0.747 0.512 0.071
F 0.414 0.973 0.422
F 0.825 0.254 0.681
F 0.470 0.471 0.271
F 0.237 0.526 0.057
F 0.771 0.757 0.320
F 0.522 0.510 0.421
F 0.588 0.992 0.752
F 0.380 0.750 0.836
F 0.107 0.986 0.082
F 0.548 0.016 0.586
F 0.402 0.266 0.139
F 0.180 0.033 0.232
F 0.138 0.495 0.909
F 0.777 0.242 0.359
F 0.646 0.493 0.911
F 0.663 0.012 0.911
F 0.907 0.764 0.982
F 0.061 0.016 0.594
F 0.963 0.478 0.266
F 0.273 0.750 0.525
F 0.097 0.990 0.755
F 0.661 0.026 0.232
F 0.374 0.253 0.827
F 0.176 0.010 0.914
F 0.044 0.483 0.590
F 0.918 0.241 0.996
F 0.554 0.482 0.589
F 0.002 0.533 0.425
F 0.817 0.745 0.664
F 0.596 0.509 0.751
F 0.584 0.978 0.085
K has 8 to 12 F at 2.54–3.17 Å (uncounted ones from 3.11); Mn has 6 F at 2.05–2.21 Å; Zn has 6 F at 1.89–2.14 Å; Co has 6 F at 1.91–2.15 Å; Cu has 5 F at 1.85–2.17 Å (uncounted ones from 2.23); Pt has 4 F at 1.96–1.99 Å.

The lowest states of the two searches for K4MnZnCoCuPtF14, in the potential:
group  atoms  Å³/atom  meV/atom
P1        46    14.77       0.0
P-1       46    14.78       0.4
P1        46    14.72       0.7
P1        46    14.73       0.7
P1        23    15.26       6.2
P1        46    15.34       7.1
P1        46    15.26       7.9
P1        23    15.42       8.4
P1        46    15.41       8.6
P1        46    15.46       8.7
P1        46    14.92      10.6
P1        46    14.97      10.9

The lowest of them:
P1; a 6.040, b 9.995, c 12.583, α 70.6, β 89.7, γ 72.5
K 0.426 0.661 0.293
K 0.877 0.744 0.446
K 0.105 0.341 0.407
K 0.112 0.241 0.766
K 0.886 0.646 0.790
K 0.359 0.749 0.936
K 0.557 0.341 0.914
K 0.624 0.256 0.257
Mn 0.559 0.349 0.583
Mn 0.922 0.646 0.118
Zn 0.417 0.657 0.620
Zn 0.068 0.336 0.084
Co 0.754 0.996 0.850
Co 0.231 0.998 0.352
Cu 0.490 0.999 0.601
Cu 0.996 0.994 0.102
Pt 0.493 0.994 0.102
Pt 0.992 0.003 0.600
F 0.032 0.938 0.261
F 0.707 0.510 0.594
F 0.329 0.779 0.450
F 0.374 0.197 0.599
F 0.424 0.065 0.441
F 0.264 0.504 0.612
F 0.653 0.217 0.758
F 0.518 0.929 0.269
F 0.511 0.393 0.412
F 0.569 0.788 0.102
F 0.603 0.802 0.605
F 0.907 0.217 0.577
F 0.901 0.607 0.288
F 0.960 0.048 0.944
F 0.045 0.957 0.764
F 0.222 0.481 0.110
F 0.877 0.775 0.941
F 0.881 0.197 0.085
F 0.467 0.059 0.935
F 0.771 0.494 0.089
F 0.112 0.217 0.255
F 0.558 0.933 0.761
F 0.081 0.381 0.920
F 0.077 0.789 0.625
F 0.113 0.791 0.118
F 0.415 0.199 0.100
F 0.463 0.607 0.784
F 0.939 0.049 0.436
K has 6 to 10 F at 2.49–3.23 Å (uncounted ones from 3.10); Mn has 6 F at 2.05–2.14 Å; Zn has 6 F at 1.96–2.10 Å; Co has 6 F at 2.00–2.08 Å; Cu has 4 F at 1.87–1.90 Å; Pt has 4 F at 1.95–1.97 Å.

The lowest states of the two searches for K6MnZnCoCuPtF16, in the potential:
group  atoms  Å³/atom  meV/atom
P1        54    14.28       0.0
P1        54    14.28       0.2
P1        54    14.29       0.4
P1        54    14.29       0.4
P1        54    14.26       0.9
P1        54    14.43       4.4
P1        54    15.23      21.1
P1        54    14.84      21.2
P1        54    14.84      21.4
P1        54    14.83      21.6
P1        54    14.57      21.7
P1        54    14.84      21.7

The lowest of them:
P1; a 5.740, b 5.860, c 23.111, α 82.7, β 89.6, γ 89.9
K 0.512 0.301 0.951
K 0.043 0.154 0.253
K 0.551 0.484 0.593
K 0.546 0.396 0.774
K 0.056 0.067 0.426
K 0.969 0.279 0.061
K 0.132 0.745 0.130
K 0.592 0.655 0.239
K 0.051 0.987 0.593
K 0.049 0.894 0.772
K 0.556 0.571 0.425
K 0.058 0.812 0.939
Mn 0.061 0.615 0.333
Mn 0.549 0.941 0.683
Zn 0.040 0.350 0.861
Zn 0.548 0.852 0.859
Co 0.555 0.114 0.336
Co 0.049 0.440 0.684
Cu 0.053 0.527 0.510
Cu 0.554 0.027 0.509
Pt 0.502 0.158 0.159
Pt 0.599 0.720 0.033
F 0.456 0.126 0.077
F 0.567 0.048 0.424
F 0.302 0.600 0.863
F 0.305 0.879 0.333
F 0.315 0.357 0.341
F 0.899 0.879 0.037
F 0.298 0.100 0.858
F 0.201 0.319 0.155
F 0.287 0.695 0.681
F 0.049 0.412 0.774
F 0.545 0.198 0.244
F 0.030 0.295 0.946
F 0.303 0.201 0.688
F 0.321 0.256 0.505
F 0.054 0.466 0.595
F 0.285 0.752 0.512
F 0.649 0.607 0.115
F 0.047 0.589 0.424
F 0.794 0.100 0.855
F 0.805 0.354 0.335
F 0.792 0.865 0.329
F 0.293 0.573 0.028
F 0.793 0.604 0.862
F 0.808 0.006 0.165
F 0.811 0.185 0.687
F 0.544 0.877 0.773
F 0.080 0.644 0.244
F 0.551 0.844 0.949
F 0.796 0.680 0.681
F 0.786 0.798 0.513
F 0.546 0.005 0.593
F 0.822 0.301 0.507
K has 6 to 12 F at 2.50–3.21 Å (uncounted ones from 3.02); Mn has 6 F at 2.03–2.12 Å; Zn has 6 F at 1.94–2.10 Å; Co has 6 F at 1.99–2.12 Å; Cu has 6 F at 1.88–2.23 Å; Pt has 4 F at 1.95–2.02 Å.
